# Thermodynamic integration for ReMo5: BaReMo5

Its self-consistent runs, the preliminary ones and those for corrections included. Energies and band edges depend on the cutoff and k-points, and different programs and functionals share no zero
| Program | Functional | Cutoff (eV) | Cell | Å³/atom | k-points | Energy (eV) | Pressure (GPa) | Largest force (eV/Å) |
| --- | --- | --- | --- | --- | --- | --- | --- | --- |
| VASP | r2scan+rvv10 | 600 | Mo20Re4 | 15.393 | 36 | −748.14599 | 0.106 | 0.0460 |
| VASP | r2scan+rvv10 | 600 | Mo40Re8 | 16.485 | 16 | −1467.48504 | −1.167 | 4.8271 |
| VASP | r2scan+rvv10 | 600 | Mo40Re8 | 16.648 | 20 | −1466.22519 | −3.172 | 5.4014 |
| VASP | r2scan+rvv10 | 600 | Mo40Re8 | 18.042 | 16 | −1433.43473 | 3.536 | 8.1805 |
| VASP | r2scan+rvv10 | 600 | Mo40Re8 | 15.467 | 20 | −1490.39083 | 2.724 | 2.9947 |
| VASP | r2scan+rvv10 | 600 | Mo40Re8 | 19.312 | 16 | −1432.51973 | −6.363 | 11.6104 |
| VASP | r2scan+rvv10 | 600 | Mo40Re8 | 19.867 | 20 | −1432.25898 | −10.670 | 5.6129 |
| VASP | r2scan+rvv10 | 600 | Mo40Re8 | 16.731 | 16 | −1472.83272 | −8.041 | 5.3164 |
| VASP | r2scan+rvv10 | 600 | Mo40Re8 | 16.080 | 20 | −1482.60474 | −3.835 | 5.9576 |
| VASP | r2scan+rvv10 | 600 | Mo40Re8 | 18.550 | 16 | −1437.87401 | −6.064 | 7.0957 |
| VASP | r2scan+rvv10 | 600 | Mo40Re8 | 16.271 | 20 | −1480.14985 | −5.268 | 6.0251 |
| VASP | r2scan+rvv10 | 600 | Mo40Re8 | 15.787 | 16 | −1488.90732 | −2.543 | 4.7338 |
| VASP | r2scan+rvv10 | 600 | Mo40Re8 | 15.511 | 20 | −1485.13170 | 5.028 | 5.4514 |
| VASP | r2scan+rvv10 | 600 | Mo40Re8 | 19.477 | 16 | −1431.15060 | −8.168 | 7.2295 |
